# Optical properties: Al3Co2Cu9B2P2Cl36, polymorph F3

The nominal charges in Al3Co2Cu9B2P2Cl36 are Al +3, Co +3, Cu +1, B +3, P +3 and Cl -1.

Optical properties of Al3Co2Cu9B2P2Cl36 in polymorph F3
Orderings: F3-2 (P1), 54 atoms, standing for 71% of the weight at 300 K; F3-1 (P1), 54 atoms, standing for 26% of the weight at 300 K
Each share includes any other orderings that were assigned to it
Spins: in F3-2 (P1) collinear, with opposed sublattices, the lowest order found in this cell; in F3-1 (P1) parallel, as relaxed; U − J: Co 2.7 eV, as calculated in VASP for this composition, chosen within the range tried to match HSE06's moment
The orderings' spin orders differ, so the means and the spread mix that with the atoms' order
Method: independent electrons in r²SCAN+rVV10+U, shifted by 1.47 eV to HSE06's gap
Left out: excitons, local fields (not in the ±; a field response has them), transitions that need a phonon, spin–orbit coupling in the spectrum, bands over 23 eV up, transitions within an open shell
Not converged: absorption just above the edge, and so its onset and a film's efficiency
Not in the ±: HSE06's gap may not have fully settled, as a run with more cycles gives a slightly different one


VASP, diagonal of the static dielectric tensor before the shift in ordering F3-2 (P1) (principal values and birefringence use the whole tensor)
     E(ev)        X           Y           Z
    0.000000    3.596222    3.602905    3.515184

VASP, HSE06's levels at the band edges in ordering F3-2 (P1) (eV)
 spin component 1
 k-point     3 :       0.0000    0.5000    0.0000
  band No.  band energies     occupation
    204       1.5455      1.00000
    205       1.6380      1.00000
    206       4.0153      0.00000
    207       4.3119      0.00000
 spin component 1
 k-point     1 :       0.0000    0.0000    0.0000
  band No.  band energies     occupation
    204       1.5698      1.00000
    205       1.6376      1.00000
    206       3.9977      0.00000
    207       4.3130      0.00000

Direct transitions in r²SCAN+rVV10+U in ordering F3-2 (P1), with oscillator strengths f along x, y, z
lowest: 0.905 eV at Γ in spin 1, (Cu d 87% and Cl p 11%) → (Cl p 56% and P s 34%), f = 0.0011, 0.0001, 0.0000
no single one among the 20 lowest at each point (from at most the 11 highest filled bands to at most the 7 lowest empty ones) has f ≥ 0.05

First and highest prominent peaks of the mean ε₂ below 12 eV in ordering F3-2 (P1)
3.94 eV: 0.44, Cu d → Co d 70% and Cu d → Cl p 10%
11.54 eV: 5.13, Cl p → Cl p 21% and Cl p → Cu s 8%

Gap within each spin in ordering F3-2 (P1), in r²SCAN+U and in HSE06, both at 500 eV on a 2×2×1 mesh plus the band edges' points, with no rVV10 (eV)
spin 1: 0.89, 2.36
spin 2: 0.89, 2.37

Colour of daylight after 10 µm in ordering F3-2 (P1) (CIELAB)
after the shift: L* 95, a* -11, b* 111
with no shift: L* 0, a* 0, b* 0

Weighted means (± is the change between k-meshes, and at least the last digit)
Gap in r²SCAN+rVV10+U (eV): 0.88; by ordering 0.90, 0.83
Gap in HSE06 (eV): 2.35 ± 0.01; by ordering 2.36, 2.32
Least direct gap after the shift (eV): 2.35 ± 0.01; by ordering 2.36, 2.32
Mean electronic permittivity after the shift: 3.18 ± 0.01; by ordering 3.18, 3.17
Most that the missing bands could add to it, by the sum rule: 0.28; by ordering 0.28, 0.28
Mean permittivity with no shift: 3.57; by ordering 3.57, 3.57
Mean index at 589 nm: 1.822 ± 0.003; by ordering 1.822, 1.820
Birefringence at 589 nm without local fields: 0.032 ± 0.001; by ordering 0.032, 0.031
Energy at which absorption first reaches 1 per µm (eV): 3.24 ± 0.10; by ordering 3.26, 3.17
Absorption 0.5 eV above the least direct gap (1/µm): 0.6 ± 0.3; by ordering 0.5, 0.7
Ideal solar efficiency of a 500 nm film (%): 5.1 ± 0.6; by ordering 5.0, 5.4
Solar limit of a perfect absorber with the same gap (%): 15.5 ± 0.1; by ordering 15.3, 16.0



Wall time and hardware
r²SCAN+rVV10+U, self-consistent (for the spectrum), in VASP at 600 eV, 54 atoms of F3-2 (P1), 8 k-points, 255 bands: 1428 s on 60 CPU cores (AMD EPYC)
r²SCAN+rVV10+U, dielectric function at the held density (for the spectrum), in VASP at 600 eV, 54 atoms of F3-2 (P1), 2 k-points, 570 bands: 172 s on 60 CPU cores (AMD EPYC)
r²SCAN+rVV10+U, dielectric function at the held density (for the spectrum), in VASP at 600 eV, 54 atoms of F3-2 (P1), 8 k-points, 600 bands: 794 s on 60 CPU cores (AMD EPYC)
r²SCAN+rVV10+U, dipoles at single k-points at the held density (for the spectrum), in VASP at 600 eV, 54 atoms of F3-2 (P1), 3 k-points, 300 bands: 375 s on 60 CPU cores (AMD EPYC)
r²SCAN+U, self-consistent (for HSE06's gap), in VASP at 500 eV, 54 atoms of F3-2 (P1), 4 k-points, 254 bands: 742 s on 16 CPU cores (AMD EPYC)
r²SCAN+U, continued with the band edges' points (for HSE06's gap), in VASP at 500 eV, 54 atoms of F3-2 (P1), 6 k-points, 254 bands: 486 s on 16 CPU cores (AMD EPYC)
HSE06, self-consistent from converged r²SCAN+U orbitals (for HSE06's gap), in VASP at 500 eV, 54 atoms of F3-2 (P1), 6 k-points, 224 bands: 6277 s on 16 CPU cores (AMD EPYC)
r²SCAN+U, self-consistent (for the error bar of HSE06's gap), in VASP at 500 eV, 54 atoms of F3-2 (P1), 1 k-point, 256 bands: 407 s on 16 CPU cores (AMD EPYC)
r²SCAN+U, continued with the band edges' points (for the error bar of HSE06's gap), in VASP at 500 eV, 54 atoms of F3-2 (P1), 3 k-points, 256 bands: 509 s on 16 CPU cores (AMD EPYC)
HSE06, self-consistent from converged r²SCAN+U orbitals (for the error bar of HSE06's gap), in VASP at 500 eV, 54 atoms of F3-2 (P1), 3 k-points, 224 bands: 1742 s on 16 CPU cores (AMD EPYC)
r²SCAN+rVV10+U, self-consistent (for the spectrum), in VASP at 600 eV, 54 atoms of F3-1 (P1), 8 k-points, 270 bands: 2566 s on 60 CPU cores (Intel(R) Xeon(R) Processor)
r²SCAN+rVV10+U, dielectric function at the held density (for the spectrum), in VASP at 600 eV, 54 atoms of F3-1 (P1), 2 k-points, 570 bands: 205 s on 60 CPU cores (Intel(R) Xeon(R) Processor)
r²SCAN+rVV10+U, dielectric function at the held density (for the spectrum), in VASP at 600 eV, 54 atoms of F3-1 (P1), 8 k-points, 600 bands: 1239 s on 60 CPU cores (Intel(R) Xeon(R) Processor)
r²SCAN+rVV10+U, dipoles at single k-points at the held density (for the spectrum), in VASP at 600 eV, 54 atoms of F3-1 (P1), 2 k-points, 300 bands: 385 s on 60 CPU cores (Intel(R) Xeon(R) Processor)
r²SCAN+U, self-consistent (for HSE06's gap), in VASP at 500 eV, 54 atoms of F3-1 (P1), 4 k-points, 258 bands: 1511 s on 16 CPU cores (AMD EPYC)
r²SCAN+U, continued with the band edges' points (for HSE06's gap), in VASP at 500 eV, 54 atoms of F3-1 (P1), 5 k-points, 260 bands: 778 s on 16 CPU cores (AMD EPYC)
HSE06, self-consistent from converged r²SCAN+U orbitals (for HSE06's gap), in VASP at 500 eV, 54 atoms of F3-1 (P1), 5 k-points, 224 bands: 9500 s on 16 CPU cores (AMD EPYC)
r²SCAN+U, self-consistent (for the error bar of HSE06's gap), in VASP at 500 eV, 54 atoms of F3-1 (P1), 1 k-point, 260 bands: 765 s on 16 CPU cores (AMD EPYC)
r²SCAN+U, continued with the band edges' points (for the error bar of HSE06's gap), in VASP at 500 eV, 54 atoms of F3-1 (P1), 2 k-points, 258 bands: 356 s on 16 CPU cores (AMD EPYC)
HSE06, self-consistent from converged r²SCAN+U orbitals (for the error bar of HSE06's gap), in VASP at 500 eV, 54 atoms of F3-1 (P1), 2 k-points, 224 bands: 943 s on 16 CPU cores (AMD EPYC)

Further known sources of error: the limited number of empty bands; the electrons' incomplete convergence.
